# Phonons of Br in DFT: Ti6Sn2PbBr36

Calculated with VASP (r²SCAN+rVV10) and phonopy.

## The displacements

| Run | Atom | Displacement (Å) | Energy above the undisplaced cell (meV) | Restoring force over displacement (eV/Å²) | Electronic steps |
| --- | --- | --- | --- | --- | --- |
| 1 | Br 1 | 0.0126 0.0155 0.0000 | 0.72 | 2.877 | 8 |
| 2 | Br 1 | 0.0123 0.0000 −0.0158 | 1.12 | 5.610 | 8 |
| 3 | Br 1 | −0.0126 −0.0155 0.0000 | 0.42 | 2.832 | 8 |
| 4 | Br 1 | −0.0123 −0.0000 0.0158 | 1.09 | 5.435 | 8 |

## The run that the report quotes

```
DAV:   2    -0.418165253551E+03   -0.94735E-02   -0.69866E-02  2624   0.663E-01    0.585E-01
DAV:   3    -0.418165814192E+03   -0.56064E-03   -0.19172E-02  2576   0.385E-01    0.798E-02
DAV:   4    -0.418165799898E+03    0.14293E-04   -0.20965E-03  2528   0.102E-01    0.487E-02
DAV:   5    -0.418165851012E+03   -0.51113E-04   -0.22987E-04  2600   0.409E-02    0.155E-02
DAV:   6    -0.418165856884E+03   -0.58723E-05   -0.22915E-05  2520   0.123E-02    0.711E-03
DAV:   7    -0.418165855560E+03    0.13241E-05   -0.37053E-06  2064   0.610E-03    0.126E-03
DAV:   8    -0.418165856136E+03   -0.57610E-06   -0.26202E-07  1376   0.156E-03
   1 F= -.41816586E+03 E0= -.41816586E+03  d E =-.423800E-20
```

```
  FREE ENERGIE OF THE ION-ELECTRON SYSTEM (eV)
  ---------------------------------------------------
  free  energy   TOTEN  =      -418.16585614 eV

  energy  without entropy=     -418.16585614  energy(sigma->0) =     -418.16585614
 POSITION                                       TOTAL-FORCE (eV/Angst)
 -----------------------------------------------------------------------------------
     10.17481     -1.48092     -7.67609        -0.015885      0.042152      0.130546
     13.55000     -3.56670     -7.66033         0.001262     -0.009483      0.000889
     10.16250      2.69064     -7.66033         0.000099     -0.008313      0.002430
     13.55000      0.60486     -7.66033         0.001105     -0.007903      0.000987
     16.93749     -1.48092     -7.66033         0.000048     -0.009431     -0.000209
     13.55000      4.77642     -7.66033         0.001596     -0.007054      0.001382
     16.93749      2.69064     -7.66033         0.000100     -0.007553      0.002371
      6.77500      0.60486     -7.66033         0.001716     -0.009677      0.001284
     10.16250     -0.60486     -3.32422         0.000179      0.011655     -0.002817
     13.55000     -2.69064     -3.32422        -0.000181      0.008928      0.000047
     10.16250      3.56670     -3.32422        -0.001195      0.004307     -0.002179
     13.55000      1.48092     -3.32422        -0.000139      0.009575     -0.000229
      3.38750     -0.60486     -3.32422         0.000158      0.009947     -0.002758
      6.77500     -2.69064     -3.32422         0.000229      0.009122     -0.000277
     10.16250     -4.77642     -3.32422        -0.001150      0.012290     -0.001957
      6.77500      1.48092     -3.32422         0.000040      0.009585     -0.000385
     10.16250      1.48092     -1.01188         0.000116      0.007191     -0.003819
     13.55000     -0.60486     -1.01188         0.000258      0.008554     -0.000853
      3.38750     -2.69064     -1.01188         0.005884     -0.048723     -0.108010
      6.77500     -4.77642     -1.01188         0.000172      0.008097     -0.001281
      3.38750      1.48092     -1.01188        -0.000463      0.016151     -0.007987
      6.77500     -0.60486     -1.01188         0.000771      0.008619     -0.001262
     10.16250     -2.69064     -1.01188        -0.000065      0.009101      0.001355
      6.77500      3.56670     -1.01188         0.000331      0.008401     -0.001405
     10.16250      0.60486     -5.34799         0.002003     -0.007312     -0.001884
     13.55000     -1.48092     -5.34799         0.000142     -0.009000     -0.000359
     10.16250      4.77642     -5.34799        -0.000091     -0.009630     -0.000509
     13.55000      2.69064     -5.34799         0.000165     -0.009585      0.000253
     16.93749      0.60486     -5.34799        -0.000084     -0.008432     -0.000581
      6.77500     -1.48092     -5.34799         0.000838     -0.009021     -0.000903
     10.16250     -3.56670     -5.34799         0.002029     -0.013029     -0.002019
      6.77500      2.69064     -5.34799         0.000012     -0.009527      0.000137
 -----------------------------------------------------------------------------------
    total drift:                               -0.000061     -0.000071     -0.000114
```

## Frequencies at the wave vectors that the supercell holds, in THz

(0.500, 0.500, 0.000): 0.71 0.96 1.20 2.03 2.13 2.34 2.44 2.80 3.29 3.77 7.41 7.64

(0.375, 0.125, 0.500): 1.12 1.12 1.55 1.55 2.04 2.04 2.44 2.44 3.29 3.29 7.55 7.55

(−0.250, 0.250, 0.000): 1.43 1.47 1.51 1.62 2.42 2.47 2.52 2.59 2.85 2.88 7.30 7.41
